# A search for the first reaction for F2-407: Zn5Fe5Co5Br24O3

Its self-consistent runs, the preliminary ones and those for corrections included. Energies and band edges depend on the cutoff and k-points, and different programs and functionals share no zero
| Program | Functional | Cutoff (eV) | Cell | Å³/atom | k-points | Energy (eV) | Pressure (GPa) | Largest force (eV/Å) |
| --- | --- | --- | --- | --- | --- | --- | --- | --- |
| VASP | r2scan+rvv10 (spin) | 500 | Co1Br2 | 25.939 | 12 | −41.90382 |  | 0.0261 |
| VASP | r2scan+rvv10 (spin) | 600 | Co1Br2 | 24.451 | 12 | −41.95502 | −0.033 | 0.0028 |
| VASP | r2scan+rvv10 | 500 | Co1Br2 | 24.451 | 12 | −40.50847 |  | 0.7872 |
| VASP | r2scan+rvv10 (spin) | 500 | Co1Br2 | 24.451 | 12 | −41.91760 |  | 0.0022 |
| VASP | r2scan+rvv10 (spin) | 500 | Co2Br4 | 24.451 | 13 | −83.82967 |  | 0.0178 |
| VASP | r2scan+rvv10 (spin) | 500 | Co1Br2 | 24.451 | 14 | −41.91975 |  | 0.0021 |
| VASP | r2scan+rvv10 (spin) | 500 | Co2Br4 | 24.451 | 7 | −83.84772 |  | 0.0096 |
| VASP | r2scan+rvv10 (spin) | 500 | Co2Br4 | 24.451 | 16 | −83.82930 |  | 0.0165 |
| VASP | r2scan+rvv10 (spin) | 600 | Co2Br4 | 24.451 | 25 | −83.92228 | −0.144 | 0.0092 |
| VASP | r2scan+rvv10 (spin) | 500 | Fe1Br2 | 27.953 | 21 | −43.25956 |  | 0.1040 |
| VASP | r2scan+rvv10 (spin) | 600 | Fe1Br2 | 25.204 | 34 | −43.48285 | −0.083 | 0.0092 |
| VASP | r2scan+rvv10 (spin) | 600 | Fe1Br2 | 25.177 | 21 | −43.47903 | −0.070 | 0.0049 |
| VASP | r2scan+rvv10 (spin) | 600 | Fe1Br2 | 25.177 | 78 | −43.35468 | −0.885 | 0.0967 |
| VASP | r2scan+rvv10 | 500 | Fe1Br2 | 25.177 | 53 | −41.77652 |  | 1.3097 |
| VASP | r2scan+rvv10 (spin) | 500 | Fe1Br2 | 25.177 | 53 | −43.29025 |  | 0.0918 |
| VASP | r2scan+rvv10 (spin) | 500 | Fe2Br4 | 25.177 | 30 | −86.85153 |  | 0.0278 |
| VASP | r2scan+rvv10 (spin) | 500 | Fe2Br4 | 25.177 | 46 | −86.80545 |  | 0.1073 |
| VASP | r2scan+rvv10 (spin) | 500 | Fe2Br4 | 25.177 | 32 | −86.57843 |  | 0.0852 |
| VASP | r2scan+rvv10 (spin) | 500 | Fe1Br2 | 25.177 | 60 | −43.28618 |  | 0.0898 |
| VASP | r2scan+rvv10 (spin) | 500 | Fe2Br4 | 25.177 | 34 | −86.43829 |  | 0.0760 |
| VASP | r2scan+rvv10 (spin) | 500 | Fe1Br2 | 25.177 | 60 | −43.28943 |  | 0.0910 |
| VASP | r2scan+rvv10 (spin) | 500 | Fe2Br4 | 25.177 | 50 | −86.84550 |  | 0.0437 |
| VASP | r2scan+rvv10 (spin) | 500 | Fe4Br8 | 25.177 | 20 | −173.61436 |  | 0.1052 |
| VASP | r2scan+rvv10 (spin) | 500 | Fe1Br2 | 25.177 | 57 | −43.29337 |  | 0.0927 |
| VASP | r2scan+rvv10 (spin) | 600 | Fe2Br4 | 25.072 | 11 | −86.92992 | 0.058 | 0.0086 |
| VASP | r2scan+rvv10 (spin) | 600 | Fe2Br4 | 25.068 | 14 | −86.96673 | −0.043 | 0.0012 |
| VASP | r2scan+rvv10 (spin) | 600 | Fe2Br4 | 25.068 | 46 | −86.56007 | −0.333 | 0.0472 |
| VASP | r2scan+rvv10 (spin) | 600 | Fe2Br4 | 25.068 | 91 | −86.56278 | −0.345 | 0.0470 |
| VASP | r2scan+rvv10 (spin) | 600 | Fe2Br4 | 25.128 | 91 | −86.94510 | −0.029 | 0.0085 |
| VASP | r2scan+rvv10 (spin) | 500 | Fe1Br2 | 27.953 | 53 | −43.25395 |  | 0.1001 |
| VASP | r2scan+rvv10 (spin) | 500 | Fe2Br4 | 27.953 | 34 | −86.35913 |  | 0.1101 |
| VASP | r2scan+rvv10 (spin) | 500 | Fe1Br2 | 27.953 | 60 | −43.25279 |  | 0.1001 |
| VASP | r2scan+rvv10 (spin) | 500 | Zn16Br32 | 32.265 | 3 | −602.11630 |  | 0.0382 |
| VASP | r2scan+rvv10 | 600 | Zn16Br32 | 28.784 | 3 | −602.57781 | 0.052 | 0.0067 |
| VASP | r2scan+rvv10 | 600 | Zn16Br32 | 28.829 | 3 | −602.57741 | −0.012 | 0.0020 |
| VASP | r2scan+rvv10 | 600 | Zn16Br32 | 28.829 | 5 | −602.65208 | 0.023 | 0.0067 |
| VASP | r2scan+rvv10 (spin) | 500 | Fe1Co1 | 11.441 | 19 | −29.52657 |  | 0.0000 |
| VASP | r2scan+rvv10 (spin) | 600 | Fe1Co1 | 11.267 | 40 | −29.61465 | 0.465 | 0.0000 |
| VASP | r2scan+rvv10 | 500 | Fe1Co1 | 11.267 | 85 | −27.00465 |  | 0.0000 |
| VASP | r2scan+rvv10 (spin) | 500 | Fe1Co1 | 11.267 | 85 | −29.52119 |  | 0.0000 |
| VASP | r2scan+rvv10 (spin) | 500 | Fe2Co2 | 11.267 | 45 | −57.33778 |  | 0.0000 |
| VASP | r2scan+rvv10 (spin) | 500 | Fe2Co2 | 11.267 | 189 | −57.02414 |  | 0.0000 |
| VASP | r2scan+rvv10 (spin) | 500 | Fe2Co2 | 11.267 | 115 | −57.51061 |  | 1.0443 |
| VASP | r2scan+rvv10 (spin) | 500 | Fe4Co4 | 11.267 | 65 | −114.41456 |  | 0.0000 |
| VASP | r2scan+rvv10 (spin) | 500 | Fe4Co4 | 11.267 | 65 | −118.08455 |  | 0.0000 |
| VASP | r2scan+rvv10 (spin) | 600 | Fe1Co1 | 11.267 | 168 | −29.61824 | 0.416 | 0.0000 |
| VASP | r2scan+rvv10 (spin) | 500 | Fe6O8 | 10.751 | 4 | −159.30043 |  | 0.0158 |
| VASP | r2scan+rvv10 (spin) | 600 | Fe6O8 | 10.684 | 8 | −159.68650 | 0.069 | 0.0109 |
| VASP | r2scan+rvv10 | 500 | Fe6O8 | 10.684 | 10 | −150.12415 |  | 0.5139 |
| VASP | r2scan+rvv10 (spin) | 500 | Fe6O8 | 10.684 | 10 | −159.29487 |  | 0.0166 |
| VASP | r2scan+rvv10 (spin) | 500 | Fe6O8 | 10.684 | 18 | −159.90878 |  | 0.4779 |
| VASP | r2scan+rvv10 (spin) | 500 | Fe6O8 | 10.684 | 10 | −160.63191 |  | 0.5359 |
| VASP | r2scan+rvv10 (spin) | 600 | Fe6O8 | 10.322 | 8 | −161.19161 | 0.024 | 0.0008 |
| VASP | r2scan+rvv10 (spin) | 600 | Fe6O8 | 10.322 | 20 | −161.19141 | −0.155 | 0.0283 |
| VASP | r2scan+rvv10 (spin) | 500 | Co1Br2 | 27.670 | 21 | −41.87142 |  | 0.0105 |
| VASP | r2scan+rvv10 (spin) | 600 | Co1Br2 | 24.403 | 18 | −41.95515 | −0.082 | 0.0071 |
| VASP | r2scan+rvv10 (spin) | 600 | Co1Br2 | 24.368 | 18 | −41.95374 | 0.041 | 0.0013 |
| VASP | r2scan+rvv10 | 500 | Co1Br2 | 24.368 | 21 | −40.49666 |  | 0.7945 |
| VASP | r2scan+rvv10 (spin) | 500 | Co1Br2 | 24.368 | 21 | −41.91926 |  | 0.0030 |
| VASP | r2scan+rvv10 (spin) | 500 | Co2Br4 | 24.368 | 18 | −83.82878 |  | 0.0180 |
| VASP | r2scan+rvv10 (spin) | 500 | Co1Br2 | 24.368 | 21 | −41.91989 |  | 0.0033 |
| VASP | r2scan+rvv10 (spin) | 500 | Co2Br4 | 24.368 | 12 | −83.84573 |  | 0.0102 |
| VASP | r2scan+rvv10 (spin) | 500 | Co1Br2 | 24.368 | 21 | −41.91866 |  | 0.0033 |
| VASP | r2scan+rvv10 (spin) | 500 | Co2Br4 | 24.368 | 20 | −83.82981 |  | 0.0153 |
| VASP | r2scan+rvv10 (spin) | 500 | Co1Br2 | 24.368 | 26 | −41.91823 |  | 0.0017 |
| VASP | r2scan+rvv10 (spin) | 600 | Co2Br4 | 24.172 | 9 | −83.92082 | −0.038 | 0.0020 |
| VASP | r2scan+rvv10 (spin) | 600 | Co2Br4 | 24.172 | 50 | −83.92271 | 0.018 | 0.0023 |
| VASP | r2scan+rvv10 (spin) | 500 | Co1Br2 | 27.670 | 53 | −41.87150 |  | 0.0114 |
| VASP | r2scan+rvv10 (spin) | 500 | Co2Br4 | 27.670 | 34 | −83.72855 |  | 0.0090 |
| VASP | r2scan+rvv10 (spin) | 500 | Co1Br2 | 27.670 | 60 | −41.87136 |  | 0.0106 |
| VASP | r2scan+rvv10 (spin) | 500 | Fe1Br2 | 27.713 | 12 | −43.23833 |  | 0.0829 |
| VASP | r2scan+rvv10 (spin) | 600 | Fe1Br2 | 24.660 | 24 | −43.35146 | 0.010 | 0.0027 |
| VASP | r2scan+rvv10 (spin) | 600 | Fe1Br2 | 24.644 | 24 | −43.35137 | 0.007 | 0.0002 |
| VASP | r2scan+rvv10 | 500 | Fe1Br2 | 24.644 | 31 | −41.86005 |  | 1.3206 |
| VASP | r2scan+rvv10 (spin) | 500 | Fe1Br2 | 24.644 | 31 | −43.30687 |  | 0.0009 |
| VASP | r2scan+rvv10 (spin) | 500 | Fe2Br4 | 24.644 | 43 | −86.82554 |  | 0.0683 |
| VASP | r2scan+rvv10 (spin) | 500 | Fe1Br2 | 24.644 | 38 | −43.30623 |  | 0.0004 |
| VASP | r2scan+rvv10 (spin) | 500 | Fe2Br4 | 24.644 | 19 | −86.61919 |  | 0.0047 |
| VASP | r2scan+rvv10 (spin) | 500 | Fe2Br4 | 24.644 | 39 | −86.46294 |  | 0.0678 |
| VASP | r2scan+rvv10 (spin) | 500 | Fe1Br2 | 24.640 | 47 | −43.28782 |  | 0.0412 |
| VASP | r2scan+rvv10 (spin) | 500 | Fe1Br2 | 24.644 | 24 | −43.29173 |  | 0.0047 |
| VASP | r2scan+rvv10 (spin) | 500 | Fe1Br2 | 24.640 | 47 | −43.28959 |  | 0.0386 |
| VASP | r2scan+rvv10 (spin) | 500 | Fe2Br4 | 24.640 | 38 | −86.84457 |  | 0.0887 |
| VASP | r2scan+rvv10 (spin) | 500 | Fe2Br4 | 24.640 | 38 | −86.83941 |  | 0.0341 |
| VASP | r2scan+rvv10 (spin) | 600 | Fe2Br4 | 25.026 | 13 | −86.94225 | −0.031 | 0.0109 |
| VASP | r2scan+rvv10 (spin) | 600 | Fe2Br4 | 24.994 | 23 | −86.96816 | 0.016 | 0.0040 |
| VASP | r2scan+rvv10 (spin) | 600 | Fe2Br4 | 25.026 | 40 | −86.57708 | −0.447 | 0.1206 |
| VASP | r2scan+rvv10 (spin) | 600 | Fe2Br4 | 25.026 | 85 | −86.94349 | 0.134 | 0.0102 |
| VASP | r2scan+rvv10 (spin) | 600 | Fe2Br4 | 24.994 | 68 | −86.96907 | 0.155 | 0.0032 |
| VASP | r2scan+rvv10 (spin) | 500 | Fe1Br2 | 27.713 | 28 | −43.25767 |  | 0.0823 |
| VASP | r2scan+rvv10 (spin) | 500 | Fe2Br4 | 27.713 | 34 | −86.74736 |  | 0.0643 |
| VASP | r2scan+rvv10 (spin) | 500 | Fe1Br2 | 27.713 | 29 | −43.26091 |  | 0.0846 |
| VASP | r2scan+rvv10 (spin) | 500 | Fe1Br2 | 24.994 | 56 | −43.28435 |  | 0.0620 |
| VASP | r2scan+rvv10 (spin) | 500 | Fe2Br4 | 24.994 | 28 | −86.85393 |  | 0.0086 |
| VASP | r2scan+rvv10 (spin) | 500 | Fe1Br2 | 24.994 | 56 | −43.41373 |  | 0.0892 |
| VASP | r2scan+rvv10 (spin) | 500 | Fe2Br4 | 24.994 | 28 | −86.82930 |  | 0.0751 |
| VASP | r2scan+rvv10 (spin) | 500 | Fe2Br4 | 24.994 | 28 | −86.85354 |  | 0.0049 |
| VASP | r2scan+rvv10 (spin) | 500 | Fe2Br4 | 24.994 | 28 | −86.85026 |  | 0.0504 |
| VASP | r2scan+rvv10 (spin) | 500 | Fe2Br4 | 24.994 | 28 | −86.85166 |  | 0.0444 |
| VASP | r2scan+rvv10 (spin) | 600 | Fe2Br4 | 25.004 | 23 | −86.96786 | −0.011 | 0.0075 |
| VASP | r2scan+rvv10 (spin) | 600 | Fe2Br4 | 25.004 | 68 | −86.96889 | 0.120 | 0.0085 |
| VASP | r2scan+rvv10 (spin) | 500 | Co4Fe3 | 11.392 | 15 | −102.34372 |  | 0.2211 |
| VASP | r2scan+rvv10 (spin) | 600 | Co4Fe3 | 11.193 | 21 | −102.79098 | 0.236 | 0.0144 |
| VASP | r2scan+rvv10 | 500 | Co4Fe3 | 11.193 | 40 | −94.14647 |  | 0.0155 |
| VASP | r2scan+rvv10 (spin) | 500 | Co4Fe3 | 11.193 | 40 | −102.43552 |  | 0.0932 |
| VASP | r2scan+rvv10 (spin) | 500 | Co4Fe3 | 11.193 | 40 | −100.72948 |  | 0.7943 |
| VASP | r2scan+rvv10 (spin) | 500 | Co4Fe3 | 11.193 | 40 | −99.20330 |  | 0.9741 |
| VASP | r2scan+rvv10 (spin) | 500 | Co4Fe3 | 11.193 | 40 | −100.72038 |  | 0.2774 |
| VASP | r2scan+rvv10 (spin) | 500 | Co4Fe3 | 11.193 | 40 | −102.43552 |  | 0.0964 |
| VASP | r2scan+rvv10 (spin) | 500 | Co8Fe6 | 11.193 | 51 | −198.19064 |  | 0.2708 |
| VASP | r2scan+rvv10 (spin) | 500 | Co4Fe3 | 11.193 | 51 | −102.45647 |  | 0.0573 |
| VASP | r2scan+rvv10 (spin) | 500 | Co8Fe6 | 11.193 | 28 | −203.58540 |  | 0.5547 |
| VASP | r2scan+rvv10 (spin) | 500 | Co8Fe6 | 11.193 | 51 | −198.39529 |  | 0.3334 |
| VASP | r2scan+rvv10 (spin) | 600 | Co4Fe3 | 11.193 | 72 | −102.80387 | 0.191 | 0.0342 |
| VASP | r2scan+rvv10 (spin) | 500 | Fe6O8 | 10.750 | 4 | −159.30087 |  | 0.0316 |
| VASP | r2scan+rvv10 (spin) | 600 | Fe6O8 | 10.683 | 8 | −159.68686 | −0.017 | 0.0126 |
| VASP | r2scan+rvv10 | 500 | Fe6O8 | 10.683 | 10 | −150.12863 |  | 0.5131 |
| VASP | r2scan+rvv10 (spin) | 500 | Fe6O8 | 10.683 | 10 | −159.29548 |  | 0.0145 |
| VASP | r2scan+rvv10 (spin) | 500 | Fe6O8 | 10.683 | 18 | −159.90998 |  | 0.4771 |
| VASP | r2scan+rvv10 (spin) | 500 | Fe6O8 | 10.683 | 10 | −160.63378 |  | 0.5348 |
| VASP | r2scan+rvv10 (spin) | 600 | Fe6O8 | 10.308 | 8 | −161.18988 | 0.268 | 0.0123 |
| VASP | r2scan+rvv10 (spin) | 600 | Fe6O8 | 10.308 | 20 | −161.19235 | 0.135 | 0.0396 |
| VASP | r2scan+rvv10 (spin) | 500 | Zn4O8 | 9.665 | 8 | −91.44643 |  | 0.0824 |
| VASP | r2scan+rvv10 | 600 | Zn4O8 | 9.568 | 6 | −91.43983 | 0.097 | 0.0053 |
| VASP | r2scan+rvv10 | 600 | Zn4O8 | 9.568 | 22 | −91.43944 | 0.232 | 0.0064 |
| VASP | r2scan+rvv10 (spin) | 500 | Zn2O2 | 11.788 | 21 | −35.15906 |  | 0.0176 |
| VASP | r2scan+rvv10 | 600 | Zn2O2 | 11.757 | 10 | −35.15202 | −0.087 | 0.0009 |
| VASP | r2scan+rvv10 | 600 | Zn2O2 | 11.757 | 48 | −35.15797 | −0.015 | 0.0007 |
| VASP | r2scan+rvv10 (spin) | 500 | Zn1O1 | 11.784 | 16 | −17.56121 |  | 0.0000 |
| VASP | r2scan+rvv10 | 600 | Zn1O1 | 11.739 | 10 | −17.55696 | −0.079 | 0.0000 |
| VASP | r2scan+rvv10 | 600 | Zn1O1 | 11.739 | 35 | −17.56191 | −0.013 | 0.0000 |
| VASP | r2scan+rvv10 (spin) | 500 | Zn4O4 | 12.324 | 12 | −70.00801 |  | 0.0196 |
| VASP | r2scan+rvv10 | 600 | Zn4O4 | 12.273 | 9 | −70.00245 | −0.028 | 0.0012 |
| VASP | r2scan+rvv10 | 600 | Zn4O4 | 12.273 | 33 | −70.00913 | −0.018 | 0.0010 |
| VASP | r2scan+rvv10 (spin) | 500 | Fe4O6 | 10.229 | 13 | −111.10627 |  | 0.0813 |
| VASP | r2scan+rvv10 (spin) | 600 | Fe4O6 | 10.246 | 13 | −111.38241 | 0.034 | 0.0098 |
| VASP | r2scan+rvv10 (spin) | 600 | Fe4O6 | 10.246 | 32 | −111.38109 | 0.055 | 0.0086 |
| VASP | r2scan+rvv10 | 500 | Fe4O6 | 10.246 | 16 | −105.29723 |  | 0.7244 |
| VASP | r2scan+rvv10 (spin) | 500 | Fe4O6 | 10.246 | 16 | −111.11388 |  | 0.0334 |
| VASP | r2scan+rvv10 (spin) | 500 | Fe4O6 | 10.246 | 16 | −112.62923 |  | 0.1549 |
| VASP | r2scan+rvv10 (spin) | 500 | Fe4O6 | 10.246 | 16 | −112.04611 |  | 0.2179 |
| VASP | r2scan+rvv10 (spin) | 500 | Fe4O6 | 10.246 | 16 | −111.85858 |  | 0.4332 |
| VASP | r2scan+rvv10 (spin) | 500 | Fe8O12 | 10.246 | 20 | −223.94568 |  | 0.2150 |
| VASP | r2scan+rvv10 (spin) | 500 | Fe8O12 | 10.246 | 20 | −224.32247 |  | 0.3780 |
| VASP | r2scan+rvv10 (spin) | 600 | Fe4O6 | 9.866 | 6 | −113.00785 | 0.116 | 0.0032 |
| VASP | r2scan+rvv10 (spin) | 500 | Co1Br2 | 26.897 | 10 | −41.88705 |  | 0.0210 |
| VASP | r2scan+rvv10 (spin) | 600 | Co1Br2 | 24.509 | 8 | −41.95615 | 0.004 | 0.0004 |
| VASP | r2scan+rvv10 (spin) | 600 | Co1Br2 | 24.420 | 8 | −41.95649 | −0.012 | 0.0053 |
| VASP | r2scan+rvv10 | 500 | Co1Br2 | 24.420 | 10 | −40.48097 |  | 0.7549 |
| VASP | r2scan+rvv10 (spin) | 500 | Co1Br2 | 24.420 | 10 | −41.91906 |  | 0.0059 |
| VASP | r2scan+rvv10 (spin) | 500 | Co2Br4 | 24.420 | 13 | −83.82383 |  | 0.0160 |
| VASP | r2scan+rvv10 (spin) | 500 | Co2Br4 | 24.420 | 8 | −83.84572 |  | 0.0113 |
| VASP | r2scan+rvv10 (spin) | 500 | Co1Br2 | 24.420 | 16 | −41.91915 |  | 0.0057 |
| VASP | r2scan+rvv10 (spin) | 500 | Co2Br4 | 24.420 | 21 | −83.82921 |  | 0.0129 |
| VASP | r2scan+rvv10 (spin) | 500 | Co1Br2 | 24.420 | 20 | −41.91956 |  | 0.0063 |
| VASP | r2scan+rvv10 (spin) | 600 | Co2Br4 | 24.420 | 20 | −83.92029 | −0.023 | 0.0118 |
| VASP | r2scan+rvv10 (spin) | 500 | Co1Br2 | 26.897 | 28 | −41.88734 |  | 0.0207 |
| VASP | r2scan+rvv10 (spin) | 500 | Co2Br4 | 26.897 | 36 | −83.76094 |  | 0.0405 |
| VASP | r2scan+rvv10 (spin) | 500 | Fe1Br2 | 26.829 | 10 | −43.28601 |  | 0.0400 |
| VASP | r2scan+rvv10 (spin) | 600 | Fe1Br2 | 24.727 | 16 | −43.35136 | −0.005 | 0.0005 |
| VASP | r2scan+rvv10 (spin) | 600 | Fe1Br2 | 24.581 | 16 | −43.35106 | 0.062 | 0.0003 |
| VASP | r2scan+rvv10 | 500 | Fe1Br2 | 24.581 | 28 | −41.86503 |  | 1.3171 |
| VASP | r2scan+rvv10 (spin) | 500 | Fe1Br2 | 24.581 | 28 | −43.30194 |  | 0.0010 |
| VASP | r2scan+rvv10 (spin) | 500 | Fe2Br4 | 24.581 | 46 | −86.81966 |  | 0.0678 |
| VASP | r2scan+rvv10 (spin) | 500 | Fe1Br2 | 24.581 | 35 | −43.31137 |  | 0.0064 |
| VASP | r2scan+rvv10 (spin) | 500 | Fe2Br4 | 24.581 | 16 | −86.60872 |  | 0.0038 |
| VASP | r2scan+rvv10 (spin) | 500 | Fe2Br4 | 24.581 | 42 | −86.82202 |  | 0.0686 |
| VASP | r2scan+rvv10 (spin) | 500 | Fe1Br2 | 24.577 | 34 | −43.28760 |  | 0.0448 |
| VASP | r2scan+rvv10 (spin) | 500 | Fe1Br2 | 24.581 | 16 | −43.29142 |  | 0.0044 |
| VASP | r2scan+rvv10 (spin) | 500 | Fe1Br2 | 24.577 | 34 | −43.28902 |  | 0.0425 |
| VASP | r2scan+rvv10 (spin) | 500 | Fe2Br4 | 24.577 | 20 | −86.44982 |  | 0.0423 |
| VASP | r2scan+rvv10 (spin) | 500 | Fe2Br4 | 24.577 | 20 | −86.80451 |  | 0.0398 |
| VASP | r2scan+rvv10 (spin) | 600 | Fe2Br4 | 25.364 | 13 | −86.96359 | −0.074 | 0.0085 |
| VASP | r2scan+rvv10 (spin) | 600 | Fe2Br4 | 25.364 | 42 | −86.96396 | −0.080 | 0.0085 |
| VASP | r2scan+rvv10 (spin) | 500 | Fe1Co1 | 11.238 | 30 | −29.50171 |  | 0.0000 |
| VASP | r2scan+rvv10 (spin) | 600 | Fe1Co1 | 11.275 | 90 | −29.62016 | −0.062 | 0.0000 |
| VASP | r2scan+rvv10 | 500 | Fe1Co1 | 11.275 | 168 | −27.00294 |  | 0.0000 |
| VASP | r2scan+rvv10 (spin) | 500 | Fe1Co1 | 11.275 | 168 | −29.51557 |  | 0.0000 |
| VASP | r2scan+rvv10 (spin) | 500 | Fe2Co2 | 11.275 | 102 | −57.33475 |  | 0.0000 |
| VASP | r2scan+rvv10 (spin) | 500 | Fe1Co1 | 11.275 | 201 | −29.51371 |  | 0.0000 |
| VASP | r2scan+rvv10 (spin) | 500 | Fe2Co2 | 11.275 | 160 | −57.02420 |  | 0.0000 |
| VASP | r2scan+rvv10 (spin) | 500 | Fe1Co1 | 11.275 | 180 | −29.51478 |  | 0.0000 |
| VASP | r2scan+rvv10 (spin) | 500 | Fe2Co2 | 11.275 | 180 | −57.50627 |  | 1.0326 |
| VASP | r2scan+rvv10 (spin) | 500 | Fe1Co1 | 11.275 | 180 | −29.51688 |  | 0.0000 |
| VASP | r2scan+rvv10 (spin) | 500 | Fe4Co4 | 11.275 | 93 | −114.41502 |  | 0.0000 |
| VASP | r2scan+rvv10 (spin) | 500 | Fe4Co4 | 11.275 | 93 | −118.05491 |  | 0.0000 |
| VASP | r2scan+rvv10 (spin) | 600 | Fe1Co1 | 11.275 | 392 | −29.61837 | 0.271 | 0.0000 |
| VASP | r2scan+rvv10 (spin) | 500 | Br8Fe3 | 34.688 | 8 | −157.32634 |  | 0.1524 |
| VASP | r2scan+rvv10 (spin) | 600 | Br8Fe3 | 29.388 | 8 | −157.75153 | −0.004 | 0.0129 |
| VASP | r2scan+rvv10 (spin) | 600 | Br8Fe3 | 29.345 | 8 | −157.75148 | −0.000 | 0.0013 |
| VASP | r2scan+rvv10 (spin) | 600 | Br8Fe3 | 29.345 | 24 | −157.75185 | 0.059 | 0.0027 |
| VASP | r2scan+rvv10 | 500 | Br8Fe3 | 29.345 | 12 | −150.27722 |  | 1.3253 |
| VASP | r2scan+rvv10 (spin) | 500 | Br8Fe3 | 29.345 | 12 | −157.55442 |  | 0.0068 |
| VASP | r2scan+rvv10 (spin) | 500 | Br8Fe3 | 29.345 | 12 | −157.45133 |  | 0.1709 |
| VASP | r2scan+rvv10 (spin) | 500 | Br16Fe6 | 29.345 | 8 | −315.32886 |  | 0.1545 |
| VASP | r2scan+rvv10 (spin) | 500 | Br8Fe3 | 29.345 | 13 | −157.55475 |  | 0.0073 |
| VASP | r2scan+rvv10 (spin) | 500 | Br8Fe3 | 29.345 | 12 | −157.53053 |  | 0.4487 |
| VASP | r2scan+rvv10 (spin) | 500 | Br16Fe6 | 29.345 | 6 | −315.36710 |  | 0.1517 |
| VASP | r2scan+rvv10 (spin) | 500 | Br16Fe6 | 29.345 | 6 | −314.87209 |  | 0.1358 |
| VASP | r2scan+rvv10 (spin) | 600 | Br16Fe6 | 29.049 | 4 | −315.77366 | 0.012 | 0.0148 |
| VASP | r2scan+rvv10 (spin) | 600 | Br16Fe6 | 29.078 | 6 | −315.78273 | −0.019 | 0.0057 |
| VASP | r2scan+rvv10 (spin) | 600 | Br16Fe6 | 29.078 | 13 | −315.78282 | 0.025 | 0.0052 |
| VASP | r2scan+rvv10 (spin) | 500 | Br8Fe3 | 34.688 | 13 | −157.32563 |  | 0.1520 |
| VASP | r2scan+rvv10 (spin) | 500 | Br8Fe3 | 34.688 | 13 | −157.25616 |  | 0.1159 |
| VASP | r2scan+rvv10 (spin) | 500 | Br16Fe6 | 34.688 | 8 | −314.86431 |  | 0.1633 |
| VASP | r2scan+rvv10 (spin) | 500 | Co3Fe2 | 11.357 | 18 | −72.89696 |  | 0.0546 |
| VASP | r2scan+rvv10 (spin) | 600 | Co3Fe2 | 11.151 | 21 | −73.14952 | 0.083 | 0.0026 |
| VASP | r2scan+rvv10 | 500 | Co3Fe2 | 11.151 | 60 | −67.16728 |  | 0.0397 |
| VASP | r2scan+rvv10 (spin) | 500 | Co3Fe2 | 11.151 | 60 | −72.93916 |  | 0.0220 |
| VASP | r2scan+rvv10 (spin) | 500 | Co3Fe2 | 11.151 | 60 | −71.16465 |  | 0.2733 |
| VASP | r2scan+rvv10 (spin) | 500 | Co3Fe2 | 11.151 | 60 | −71.46927 |  | 0.6108 |
| VASP | r2scan+rvv10 (spin) | 500 | Co3Fe2 | 11.151 | 60 | −71.16465 |  | 0.2712 |
| VASP | r2scan+rvv10 (spin) | 500 | Co3Fe2 | 11.151 | 60 | −71.46148 |  | 0.8993 |
| VASP | r2scan+rvv10 (spin) | 500 | Co6Fe4 | 11.151 | 62 | −141.33468 |  | 0.4890 |
| VASP | r2scan+rvv10 (spin) | 500 | Co3Fe2 | 11.151 | 65 | −72.93231 |  | 0.0169 |
| VASP | r2scan+rvv10 (spin) | 500 | Co6Fe4 | 11.151 | 40 | −144.47707 |  | 0.4966 |
| VASP | r2scan+rvv10 (spin) | 500 | Co6Fe4 | 11.151 | 62 | −141.16559 |  | 0.2783 |
| VASP | r2scan+rvv10 (spin) | 600 | Co3Fe2 | 11.151 | 87 | −73.17594 | 0.108 | 0.0183 |
